# Local structure and the atoms' vibrations: Na3LiGa2Cu3Ag3I12, polymorph S110

The nominal charges in Na3LiGa2Cu3Ag3I12 are Na +1, Li +1, Ga +1, Cu +1, Ag +1 and I -1.

Local structure and the atoms' vibrations of polymorph S110: near contacts, from the learned potential's harmonic phonons
| Pair | Contacts in the primitive cell | Mean length (Å) | Static variance (Å²) | Thermal σ² at 20 K (Å²) | At 300 K | Range of lengths (Å) | Range of σ² at 300 K |
| --- | --- | --- | --- | --- | --- | --- | --- |
| Li–I from 2.81 Å | 5 | 2.969 | 0.0084 | 0.0156 | 0.0496 | 2.806 to 3.076 | 0.0256 to 0.0652 |
| Li–I from 3.36 Å | 1 | 3.357 | 0.0000 | 0.0153 | 0.0627 | 3.357 to 3.357 | 0.0627 to 0.0627 |
| Na–I | 18 | 3.177 | 0.0133 | 0.0071 | 0.0298 | 3.071 to 3.532 | 0.0199 to 0.0754 |
| Cu–I | 12 | 2.622 | 0.0001 | 0.0032 | 0.0116 | 2.608 to 2.643 | 0.0105 to 0.0136 |
| Ga–Ag from 2.81 Å | 1 | 2.805 | 0.0000 | 0.0053 | 0.0375 | 2.805 to 2.805 | 0.0375 to 0.0375 |
| Ga–Ag from 3.77 Å | 1 | 3.766 | 0.0000 | 0.0077 | 0.0640 | 3.766 to 3.766 | 0.0640 to 0.0640 |
| Ga–I from 3.00 Å | 11 | 3.292 | 0.0305 | 0.0059 | 0.0418 | 2.998 to 3.513 | 0.0196 to 0.0592 |
| Ga–I from 3.86 Å | 1 | 3.856 | 0.0000 | 0.0055 | 0.0401 | 3.856 to 3.856 | 0.0401 to 0.0401 |
| Ag–I from 2.78 Å | 12 | 2.843 | 0.0040 | 0.0031 | 0.0160 | 2.783 to 3.020 | 0.0104 to 0.0387 |
| Ag–I from 3.58 Å | 1 | 3.580 | 0.0000 | 0.0081 | 0.0812 | 3.580 to 3.580 | 0.0812 to 0.0812 |

The atoms' vibrations in S110, where β is the reduced partition function ratio for a nominal isotope one unit heavier than the element's mean mass
| Element | Kinetic energy at 300 K (meV) | Mean force constant (N/m) | 1000 ln β per mass unit at 300 K | At 600 K |
| --- | --- | --- | --- | --- |
| Li | 41.50 | 15 | 13.24 | 3.35 |
| Na | 40.23 | 27 | 2.34 | 0.59 |
| Cu | 39.65 | 44 | 0.52 | 0.13 |
| Ga | 39.26 | 27 | 0.26 | 0.07 |
| Ag | 39.24 | 40 | 0.17 | 0.04 |
| I | 39.31 | 54 | 0.16 | 0.04 |

Limits and warnings
The motion is harmonic, so the peaks are symmetric. These values have no error bar of their own.
For these phonons DFT's structure of S110 was relaxed afresh in the learned potential, which changed it by −0.4% in volume and up to 0.40 Å in an atom's place. The phonons are those of the result, which can differ from the search's structure too.
In S110 46% of the rms force at 300 K isn't harmonic, so its values at that temperature and above are rough.
For Li in S110 47% of the rms force isn't harmonic at 100 K, so that element's motion is rough from there.
No separate long-range electric term is added to the phonons, so the splitting of longitudinal from transverse optical modes is missing at Γ and rough near it.

Wall time and hardware
The phonons, the pair distributions and the neutron spectra together, in the learned potential, for S110 (24 atoms in the cell): 17 s on one H100 and 20 CPU cores, both shared with up to five other calculations.
